# Excerpts of the magnetic runs: K5Mn5Se3Br9 (part 2 of 5)

These runs are our DFT code's, and start from VASP's structure. Unless another functional is named they are based on r²SCAN, with a Hubbard U where the polymorph has one.

The nominal charges in K5Mn5Se3Br9 are K +1, Mn +2, Se -2 and Br -1.

The order that is called the lowest from here on, polymorph F3
uddddududu in 100/010/001


Our DFT code, HSE06, polymorph F3, the lowest order, run in supercell 100/010/001
Crystal: 44 atoms, lattice volume = 1289.734 Å³
Magnetization: -10.0000 μB (226.0000 up, 236.0000 down)
Absolute magnetization: 49.2997 μB (∫|ρ↑−ρ↓|, with the PAW one-centre terms)
E sigma→0 (E₀):  -137383.298504 eV

Our DFT code, HSE06, polymorph F3, a rival (uuuudddddu in 100/010/001), run in supercell 100/010/001
Crystal: 44 atoms, lattice volume = 1289.734 Å³
Magnetization: 0.0000 μB (231.0000 up, 231.0000 down)
Absolute magnetization: 48.9827 μB (∫|ρ↑−ρ↓|, with the PAW one-centre terms)
E sigma→0 (E₀):  -137383.307084 eV




The lowest order after its own relaxation in r²SCAN+U+D4, polymorph F3
state         atoms  volume (Å³ an atom)  space group  E (eV)         gap (eV)  moments (μB)
lowest order  44     29.195               P-1          -137667.87946  2.663     Mn |m| 4.42 to 4.59



Our DFT code, the lowest of the runs with spin–orbit coupling, polymorph F3. Fully relativistic potentials give this energy a zero of its own.
Magnetization: |M| = 9.9973 μB,  M = (-0.5599, +9.0686, -4.1705) μB
E sigma→0 (E₀):  -137566.546728 eV
--- Hubbard shell moments (per corrected site; Tr N in electrons; μ in μ_B) ---
  shell 0 (Mn): Tr N=5.2208  μ_S=(+0.2659, -4.3060, +1.9806)  μ_L=(-0.0006, -0.0061, +0.0026)  μ=(+0.2653, -4.3121, +1.9832)
  shell 1 (Mn): Tr N=5.2188  μ_S=(-0.2664, +4.3168, -1.9854)  μ_L=(-0.0004, +0.0050, -0.0026)  μ=(-0.2667, +4.3218, -1.9880)
  shell 2 (Mn): Tr N=5.2640  μ_S=(-0.2626, +4.2538, -1.9565)  μ_L=(-0.0006, +0.0076, -0.0030)  μ=(-0.2632, +4.2614, -1.9595)
  shell 3 (Mn): Tr N=5.2188  μ_S=(-0.2664, +4.3168, -1.9854)  μ_L=(-0.0004, +0.0050, -0.0026)  μ=(-0.2667, +4.3218, -1.9880)
  shell 4 (Mn): Tr N=5.2640  μ_S=(-0.2626, +4.2538, -1.9565)  μ_L=(-0.0006, +0.0076, -0.0030)  μ=(-0.2632, +4.2614, -1.9595)
  (the other shells' lines are left out)



Our DFT code, high-frequency dielectric tensor by linear response in HSE06, polymorph F3, and the hybrid's share of exact exchange
  3.625   -0.015   -0.016
 -0.015    3.390   -0.158
 -0.016   -0.158    3.328
3 / trace = 3 / 10.343 = 0.29
Our DFT code warned that the k-mesh looks too coarse for this response.

On the structure relaxed in r2SCAN+EpsX+D4, polymorph F3 (44 atoms, P-1, 28.763 Å³ an atom). The gaps are between the points of a coarse k-mesh, and so are upper limits
method and order                E (eV)         gap (eV)  net moment (μB)  moments (μB)
r2SCAN+EpsX+D4, lowest order    -137648.95939  4.392     -10.0            Mn |m| 4.44 to 4.60
r2SCAN+EpsX+D4, parallel spins  -137648.72353  4.028     50.0             Mn |m| 4.47 to 4.63
HSE06+D4, lowest order          -137392.6025   3.069     -10.0            Mn |m| 4.36 to 4.54

The lowest order's own cell after that relaxation, and its moments over 0.3 μB, polymorph F3
a =   8.2108   0.0036  -0.0004  (Å; length 8.211)
b =   2.0646  12.2948  -0.0072  (Å; length 12.467)
c =   4.0862   3.1794  12.5354  (Å; length 13.562)
element  fractional position   moment (μB)
Mn       0.6706 0.6805 0.8114  +4.58
Mn       0.1716 0.1066 0.5902  -4.59
Mn       0.0052 0.8021 0.5902  -4.44
Mn       0.1696 0.2544 0.0325  -4.59
Mn       0.3360 0.5590 0.0326  -4.44
Mn       0.1707 0.6805 0.8113  +4.60
Mn       0.6773 0.1077 0.5889  -4.59
Mn       0.4995 0.8239 0.5793  +4.45
Mn       0.6639 0.2533 0.0338  -4.59
Mn       0.8417 0.5371 0.0434  +4.45

Starting structure, polymorph S10, as r²SCAN+rVV10 relaxed it
atoms  volume (Å³ an atom)
22     29.864

Our DFT code, linear response in r²SCAN+U, polymorph S10, in a first state, with U in = Mn 4.0 eV, cell repeated 2×1×1
Crystal: 44 atoms, lattice volume = 1314.033 Å³
Mn (atom 5 and its equivalents): n₀ = 5.1907, χ₀ = -0.0604 eV⁻¹, χ = -0.0512 eV⁻¹, U = 2.941 eV
Mn (atom 6 and its equivalents): n₀ = 5.1875, χ₀ = -0.0515 eV⁻¹, χ = -0.0455 eV⁻¹, U = 2.567 eV
Mn (atom 7 and its equivalents): n₀ = 5.2167, χ₀ = -0.0648 eV⁻¹, χ = -0.0544 eV⁻¹, U = 2.949 eV
Mn (atom 8 and its equivalents): n₀ = 5.1830, χ₀ = -0.0499 eV⁻¹, χ = -0.0444 eV⁻¹, U = 2.506 eV
Mn (atom 9 and its equivalents): n₀ = 5.2007, χ₀ = -0.0577 eV⁻¹, χ = -0.0495 eV⁻¹, U = 2.878 eV

Our DFT code, linear response in r²SCAN+U, polymorph S10, in the lowest state of the search below, with U in = Mn 2.77 eV, cell repeated 2×1×1
Crystal: 44 atoms, lattice volume = 1314.033 Å³
Mn (atom 5 and its equivalents): n₀ = 5.2192, χ₀ = -0.0740 eV⁻¹, χ = -0.0603 eV⁻¹, U = 3.077 eV
Mn (atom 6 and its equivalents): n₀ = 5.2130, χ₀ = -0.0618 eV⁻¹, χ = -0.0529 eV⁻¹, U = 2.740 eV
Mn (atom 7 and its equivalents): n₀ = 5.2476, χ₀ = -0.0787 eV⁻¹, χ = -0.0634 eV⁻¹, U = 3.072 eV
Mn (atom 8 and its equivalents): n₀ = 5.2082, χ₀ = -0.0599 eV⁻¹, χ = -0.0516 eV⁻¹, U = 2.679 eV
Mn (atom 9 and its equivalents): n₀ = 5.2290, χ₀ = -0.0699 eV⁻¹, χ = -0.0577 eV⁻¹, U = 3.012 eV

U by element, polymorph S10. The U used comes from the state before the last search, as the mean over that element's sites, and the last column is how far it moves when recalculated in that search's lowest state
element  U used (eV)  from             change (eV)
Mn       2.77         linear response  0.15

Occupation-matrix control in r²SCAN+U, polymorph S10, Mn with 5 electrons: 5 of 5 starts converged (the shell has 1 high-spin filling), and the lowest 5 are listed
start                        above lowest (eV an ion)  gap (eV)  moments (μB)
↑ z2 xz yz x2-y2 xy, ↓ none  0.0000                    2.28      Mn |m| 4.48 to 4.57
↑ xz yz x2-y2 xy, ↓ xz       1.4670                    0.42      Mn |m| 2.88 to 4.47 Se |m| 0.01 to 0.12
↑ xz yz x2-y2 xy, ↓ yz       1.4671                    0.43      Mn |m| 2.88 to 4.47 Se |m| 0.01 to 0.12
↑ xz yz xy, ↓ xz yz          2.4242                    2.25      Mn |m| 0.92 to 0.97
↑ xz yz xy, ↓ xz xy          2.4246                    2.24      Mn |m| 0.91 to 0.97

Our DFT code, U-ramping in r²SCAN+U, polymorph S10 (some columns)
ramp step   1: up U = 0.0000 eV  F+E_penalty+E_count = -68833.95975529 eV  (n_scf = 23, accepted)
ramp step   2: up U = 0.2500 eV  F+E_penalty+E_count = -68833.76508804 eV  (n_scf = 11, accepted)
ramp step   3: up U = 0.5000 eV  F+E_penalty+E_count = -68833.57516787 eV  (n_scf = 11, accepted)
ramp step   4: up U = 1.0000 eV  F+E_penalty+E_count = -68833.20914503 eV  (n_scf = 12, accepted)
ramp step   5: up U = 1.5000 eV  F+E_penalty+E_count = -68832.86085499 eV  (n_scf = 12, accepted)
ramp step   6: up U = 2.2500 eV  F+E_penalty+E_count = -68832.36990240 eV  (n_scf = 12, accepted)
ramp step   7: up U = 2.7700 eV  F+E_penalty+E_count = -68832.05045997 eV  (n_scf = 11, accepted)

The routes to the ground state at that U, polymorph S10. Each is named for its start, which the run is free to leave. The fillings tried have the nominal charge's count of electrons, or one within an electron of it. Where none of them beat the state that the search began with, an element's lowest filling is that state's
route                          E (eV)        gap (eV)  moments (μB)
lowest of all                  -68832.15866  2.805     Mn +4.46,+4.55,-4.45,+4.56,-4.47
each element's lowest filling  -68832.05046  2.277     Mn +4.49,+4.56,+4.48,+4.57,+4.49
Our code's search              -68832.15866  2.805     Mn +4.46,+4.55,-4.45,+4.56,-4.47
U-ramping                      -68832.05046  2.277     Mn +4.49,+4.56,+4.48,+4.57,+4.49

The state that goes on, after relaxation of the cell and atoms in r²SCAN+U+D4, polymorph S10
state      atoms  volume (Å³ an atom)  space group  E (eV)        gap (eV)  moments (μB)
filling 1  22     30.666               Cm           -68833.92273  2.208     Mn +4.51,+4.59,+4.50,+4.60,+4.51

The primitive cell to which the supercells and wavevectors below refer, and its spins, polymorph S10
a =   0.0001  -4.2499   0.0002  (Å; length 4.250)
b = -10.9207   2.1251  -0.0286  (Å; length 11.126)
c =  -5.1556   2.1255 -14.5499  (Å; length 15.582)
element  fractional position   moment (μB)
Mn       0.1970 0.6078 0.7872  +4.51
Mn       0.9377 0.3215 0.5551  +4.59
Mn       0.6082 0.6081 0.6092  +4.50
Mn       0.3791 0.7052 0.0528  +4.60
Mn       0.7147 0.4016 0.0287  +4.51

Collinear spin orders in r²SCAN+U, polymorph S10: the lowest 14 of 55, each against parallel spins in its own supercell (rows of the matrix on the primitive cell)
supercell    spins       above parallel (meV a primitive cell)  gap (eV)
101/010/002  uudddudduu  -95.046                                2.79
101/010/002  uuduuudddd  -95.046                                2.77
101/010/002  uudduuddud  -94.997                                2.79
101/010/002  uudududddu  -94.971                                2.78
100/010/001  uuddd       -91.881                                2.83
100/011/002  uuduuddudd  -91.859                                2.87
100/010/001  uudud       -89.769                                2.72
100/020/001  uududddudu  -89.665                                2.83
100/011/002  uuddudduud  -89.599                                2.84
101/010/002  uudududddd  -88.556                                2.82
101/010/002  udduuduudd  -87.551                                2.89
101/010/002  uduudduddu  -87.536                                2.89
101/010/002  uddudduudu  -87.330                                2.89
101/010/002  ududdduduu  -86.024                                2.86

The order that is called the lowest from here on, polymorph S10
uudddudduu in 101/010/002

Heisenberg fit, E = −Σ J s·s′ over pairs of unit spins within 8.5 Å, polymorph S10: 55 orders, rms energy 70.417 meV, rms miss of an order that is left out 3.205 meV
pair   distance (Å)  pairs a cell  J (meV)         error (meV)
Mn–Mn  3.47–3.47     2             -17.347         0.268
Mn–Mn  4.06–4.06     2             0.089           0.283
Mn–Mn  4.10–4.10     2             -1.567          0.290
Mn–Mn  4.22–4.22     2             -2.992          0.272
Mn–Mn  4.25–4.25     5             -3.898          0.085
Mn–Mn  4.57–4.57     1             -0.786          0.418
Mn–Mn  5.49–5.49     1             1.069           0.388
Mn–Mn  6.10–6.10     1             -0.254          0.328
Mn–Mn  6.24–6.24     2             -0.005          0.199
Mn–Mn  6.94–6.94     4             -0.068          0.166
Mn–Mn  7.25–7.25     2             not determined
Mn–Mn  7.27–7.27     2             not determined
Mn–Mn  7.35–7.35     2             not determined
Mn–Mn  7.43–7.43     2             not determined
Mn–Mn  7.49–7.49     1             not determined
Mn–Mn  7.55–7.55     1             not determined
Mn–Mn  7.58–7.58     2             not determined
Mn–Mn  7.70–7.70     2             not determined
Mn–Mn  7.77–7.77     2             not determined
Mn–Mn  7.87–7.87     1             not determined
Mn–Mn  7.94–7.94     2             not determined
Mn–Mn  8.29–8.29     1             not determined
Mn–Mn  8.50–8.50     5             not determined

Our DFT code, HSE06, polymorph S10, the lowest order, run in supercell 101/010/002
Crystal: 44 atoms, lattice volume = 1349.307 Å³
Magnetization: 0.0000 μB (231.0000 up, 231.0000 down)
Absolute magnetization: 49.2281 μB (∫|ρ↑−ρ↓|, with the PAW one-centre terms)
E sigma→0 (E₀):  -137383.848905 eV

Our DFT code, HSE06, polymorph S10, a rival (uuduuudddd in 101/010/002), run in supercell 101/010/002
Crystal: 44 atoms, lattice volume = 1349.307 Å³
Magnetization: 0.0000 μB (231.0000 up, 231.0000 down)
Absolute magnetization: 49.2298 μB (∫|ρ↑−ρ↓|, with the PAW one-centre terms)
E sigma→0 (E₀):  -137383.848749 eV

That rival above the lowest order, polymorph S10. It is the closest among the orders that fit one supercell with the lowest, kept their moments before the hybrid and differ from it in the fitted pairs' alignments. The hybrid's difference is rounded to a hundredth of a meV
functional  meV a primitive cell
r²SCAN+U    0.000
HSE06       0.080

Classical Monte Carlo on the fitted couplings, without anisotropy, polymorph S10. Those that aren't determined keep the damped fit's own values. The order parameter m is the root of the spins' share in their strongest wavevector, and the other columns are the largest cell's. χ is from the net moment's mean square with nothing subtracted, so in a cell with a net moment it grows with the cell
T (K)  m, 400 spins  m, 1680 spins  m, 4320 spins  C (k_B a spin)  χ (μB/T a spin)  net moment / saturation  wavevector
2      0.405         0.278          0.202          0.92            0.197            0.004                    0.5 0.375 0.667
4.85   0.390         0.245          0.171          1.17            0.0624           0.004                    0.5 0.125 0
5.99   0.373         0.225          0.155          1.02            0.0634           0.004                    0.5 0.25 0.667

Peaks in that Monte Carlo, polymorph S10
spins  peak of m's variance (K)  maximum of smoothed C (K)  its height (k_B a spin)
400    5.58                      5                          1.10
1680   4.1                       4.51                       1.09
4320   3.05                      8.54                       1.06
peak of m's variance for 8 sets of couplings drawn from the fit's errors, each cooled through half as many temperatures, 400 spins (K): 5.41, 4.56, 5.13, 4.64, 4.45, 4.66, 4.63, 5.99
their standard deviation (K): 0.54
m at the lowest temperature (2 K), from the smallest cell to the largest: 0.405, 0.278, 0.202
the largest cell's strongest wavevector at the 1 temperatures below the peak: 0.5 0.375 0.667 at 1
its highest m there: 0.202, too low to establish an order with one wavevector

The lowest order after its own relaxation in r²SCAN+U+D4, polymorph S10. A supercell has its own k-mesh, so this energy doesn't compare with the primitive cell's
state         atoms  volume (Å³ an atom)  space group  E (eV)         gap (eV)  moments (μB)
lowest order  44     30.512               Cm           -137668.07193  2.802     Mn |m| 4.46 to 4.59



Our DFT code, the lowest of the runs with spin–orbit coupling, polymorph S10. Fully relativistic potentials give this energy a zero of its own.
Magnetization: |M| = 0.0005 μB,  M = (-0.0003, -0.0000, -0.0004) μB
E sigma→0 (E₀):  -137566.892533 eV
--- Hubbard shell moments (per corrected site; Tr N in electrons; μ in μ_B) ---
  shell 0 (Mn): Tr N=5.2377  μ_S=(+3.8644, +0.3841, -2.6817)  μ_L=(+0.0072, +0.0005, -0.0041)  μ=(+3.8716, +0.3846, -2.6858)
  shell 1 (Mn): Tr N=5.2118  μ_S=(+3.9008, +0.3878, -2.7068)  μ_L=(+0.0056, +0.0006, -0.0055)  μ=(+3.9063, +0.3884, -2.7123)
  shell 2 (Mn): Tr N=5.2584  μ_S=(-3.8478, -0.3825, +2.6702)  μ_L=(-0.0064, -0.0007, +0.0046)  μ=(-3.8542, -0.3832, +2.6748)
  shell 3 (Mn): Tr N=5.2052  μ_S=(-3.9072, -0.3884, +2.7114)  μ_L=(-0.0056, -0.0007, +0.0050)  μ=(-3.9128, -0.3891, +2.7165)
  shell 4 (Mn): Tr N=5.2384  μ_S=(-3.8701, -0.3848, +2.6856)  μ_L=(-0.0053, -0.0006, +0.0029)  μ=(-3.8754, -0.3854, +2.6885)
  (the other shells' lines are left out)



Our DFT code, high-frequency dielectric tensor by linear response in HSE06, polymorph S10, and the hybrid's share of exact exchange
  3.202    0.007    0.138
  0.007    3.368    0.006
  0.138    0.006    3.186
3 / trace = 3 / 9.757 = 0.307
Our DFT code warned that the k-mesh looks too coarse for this response.

On the structure relaxed in r2SCAN+EpsX+D4, polymorph S10 (44 atoms, Cm, 30.124 Å³ an atom). The gaps are between the points of a coarse k-mesh, and so are upper limits
method and order                E (eV)         gap (eV)  net moment (μB)  moments (μB)
r2SCAN+EpsX+D4, lowest order    -137647.82098  4.631     0.0              Mn |m| 4.48 to 4.61
r2SCAN+EpsX+D4, parallel spins  -137647.50255  4.02      50.0             Mn |m| 4.51 to 4.61
HSE06+D4, lowest order          -137392.6724   3.229     0.0              Mn |m| 4.40 to 4.55

The lowest order's own cell after that relaxation, and its moments over 0.3 μB, polymorph S10
a =   0.0025  -8.4200   0.0014  (Å; length 8.420)
b =  10.9008  -2.1083   0.0054  (Å; length 11.103)
c =   5.1143   2.1010  14.4439  (Å; length 15.466)
element  fractional position   moment (μB)
Mn       0.7052 0.3937 0.2156  +4.50
Mn       0.1916 0.6760 0.4454  +4.59
Mn       0.9978 0.3917 0.3842  -4.48
Mn       0.1639 0.2958 0.9492  -4.60
Mn       0.3445 0.5971 0.9735  -4.50
Mn       0.2054 0.3933 0.2154  +4.50
Mn       0.6915 0.6767 0.4459  -4.59
Mn       0.4974 0.3916 0.3842  -4.48
Mn       0.6637 0.2957 0.9490  +4.61
Mn       0.8443 0.5975 0.9730  +4.51

Starting structure, polymorph S12, as r²SCAN+rVV10 relaxed it
atoms  volume (Å³ an atom)
22     28.115

Our DFT code, linear response in r²SCAN+U, polymorph S12, in a first state, with U in = Mn 4.0 eV, cell repeated 2×1×1
Crystal: 44 atoms, lattice volume = 1237.040 Å³
Mn (atom 5 and its equivalents): n₀ = 5.2222, χ₀ = -0.0671 eV⁻¹, χ = -0.0555 eV⁻¹, U = 3.112 eV
Mn (atom 6 and its equivalents): n₀ = 5.2124, χ₀ = -0.0595 eV⁻¹, χ = -0.0510 eV⁻¹, U = 2.800 eV
Mn (atom 7 and its equivalents): n₀ = 5.1942, χ₀ = -0.0547 eV⁻¹, χ = -0.0477 eV⁻¹, U = 2.697 eV
Mn (atom 8 and its equivalents): n₀ = 5.2087, χ₀ = -0.0593 eV⁻¹, χ = -0.0510 eV⁻¹, U = 2.727 eV
Mn (atom 9 and its equivalents): n₀ = 5.2031, χ₀ = -0.0562 eV⁻¹, χ = -0.0488 eV⁻¹, U = 2.685 eV

Our DFT code, linear response in r²SCAN+U, polymorph S12, in the lowest state of the search below, with U in = Mn 2.8 eV, cell repeated 2×1×1
Crystal: 44 atoms, lattice volume = 1237.040 Å³
Mn (atom 5 and its equivalents): n₀ = 5.2523, χ₀ = -0.0810 eV⁻¹, χ = -0.0642 eV⁻¹, U = 3.221 eV
Mn (atom 6 and its equivalents): n₀ = 5.2400, χ₀ = -0.0710 eV⁻¹, χ = -0.0587 eV⁻¹, U = 2.947 eV
Mn (atom 7 and its equivalents): n₀ = 5.2202, χ₀ = -0.0655 eV⁻¹, χ = -0.0552 eV⁻¹, U = 2.854 eV
Mn (atom 8 and its equivalents): n₀ = 5.2365, χ₀ = -0.0710 eV⁻¹, χ = -0.0589 eV⁻¹, U = 2.872 eV
Mn (atom 9 and its equivalents): n₀ = 5.2298, χ₀ = -0.0671 eV⁻¹, χ = -0.0564 eV⁻¹, U = 2.843 eV

U by element, polymorph S12. The U used comes from the state before the last search, as the mean over that element's sites, and the last column is how far it moves when recalculated in that search's lowest state
element  U used (eV)  from             change (eV)
Mn       2.8          linear response  0.15

Occupation-matrix control in r²SCAN+U, polymorph S12, Mn with 5 electrons: 5 of 5 starts converged (the shell has 1 high-spin filling), and the lowest 5 are listed
start                        above lowest (eV an ion)  gap (eV)  moments (μB)
↑ z2 xz yz x2-y2 xy, ↓ none  0.0000                    1.68      Mn |m| 4.43 to 4.59
↑ z2 xz yz xy, ↓ xz          0.0000                    1.68      Mn |m| 4.43 to 4.59
↑ z2 xz yz xy, ↓ xy          0.7620                    1.29      Mn |m| 2.86 to 4.58
↑ xz yz xy, ↓ yz xy          2.3538                    1.78      Mn |m| 0.93 to 0.99
↑ xz yz xy, ↓ xz xy          2.3627                    1.94      Mn |m| 0.89 to 0.96

Our DFT code, U-ramping in r²SCAN+U, polymorph S12 (some columns)
ramp step   1: up U = 0.0000 eV  F+E_penalty+E_count = -68833.70211251 eV  (n_scf = 25, accepted)
ramp step   2: up U = 0.2500 eV  F+E_penalty+E_count = -68833.50291525 eV  (n_scf = 11, accepted)
ramp step   3: up U = 0.5000 eV  F+E_penalty+E_count = -68833.30832580 eV  (n_scf = 11, accepted)
ramp step   4: up U = 1.0000 eV  F+E_penalty+E_count = -68832.93259706 eV  (n_scf = 12, accepted)
ramp step   5: up U = 1.5000 eV  F+E_penalty+E_count = -68832.57419345 eV  (n_scf = 12, accepted)
ramp step   6: up U = 2.2500 eV  F+E_penalty+E_count = -68832.06751211 eV  (n_scf = 12, accepted)
ramp step   7: up U = 2.8000 eV  F+E_penalty+E_count = -68831.71833186 eV  (n_scf = 11, accepted)

The routes to the ground state at that U, polymorph S12. Each is named for its start, which the run is free to leave. The fillings tried have the nominal charge's count of electrons, or one within an electron of it. Where none of them beat the state that the search began with, an element's lowest filling is that state's
route                          E (eV)        gap (eV)  moments (μB)
lowest of all                  -68831.90381  2.188     Mn +4.40,-4.52,+4.55,-4.51,+4.57
each element's lowest filling  -68831.71833  1.677     Mn +4.43,+4.56,+4.57,+4.54,+4.59
Our code's search              -68831.90381  2.188     Mn +4.40,-4.52,+4.55,-4.51,+4.57
U-ramping                      -68831.71833  1.677     Mn +4.43,+4.56,+4.57,+4.54,+4.59

The state that goes on, after relaxation of the cell and atoms in r²SCAN+U+D4, polymorph S12
state      atoms  volume (Å³ an atom)  space group  E (eV)        gap (eV)  moments (μB)
filling 1  22     28.807               Pm           -68833.79281  1.746     Mn +4.46,+4.58,+4.60,+4.57,+4.62

The primitive cell to which the supercells and wavevectors below refer, and its spins, polymorph S12
a =   4.0249  -0.0012  -0.0003  (Å; length 4.025)
b =   0.0011  12.4336   0.0156  (Å; length 12.434)
c =   0.0064   1.4500  12.6658  (Å; length 12.749)
element  fractional position   moment (μB)
Mn       0.0239 0.4286 0.3410  +4.46
Mn       0.0231 0.2883 0.7480  +4.58
Mn       0.0248 0.1183 0.5601  +4.60
Mn       0.5253 0.4779 0.5437  +4.57
Mn       0.0229 0.0246 0.8277  +4.62

Collinear spin orders in r²SCAN+U, polymorph S12: the lowest 14 of 54, each against parallel spins in its own supercell (rows of the matrix on the primitive cell)
supercell    spins       above parallel (meV a primitive cell)  gap (eV)
100/010/002  ududududud  -158.116                               2.20
100/010/001  ududu       -158.037                               2.19
100/011/002  ududududud  -157.645                               2.19
100/011/002  uuddddduuu  -152.149                               2.18
101/010/002  ududuudddu  -152.037                               2.19
100/010/001  uuddd       -151.763                               2.18
100/010/001  udddu       -151.200                               2.16
100/011/002  uddduduuud  -151.170                               2.18
100/010/001  uuudd       -151.024                               2.17
100/011/002  uuuddddduu  -151.008                               2.18
100/011/002  ududdduduu  -147.803                               2.10
100/010/001  ududd       -147.797                               2.08
100/010/001  uuddu       -141.326                               2.09
100/011/002  uuddudduud  -141.274                               2.10

The order that is called the lowest from here on, polymorph S12
ududududud in 100/010/002

Heisenberg fit, E = −Σ J s·s′ over pairs of unit spins within 8.75 Å, polymorph S12: 54 orders, rms energy 114.341 meV, rms miss of an order that is left out 1.475 meV
pair   distance (Å)  pairs a cell  J (meV)         error (meV)
Mn–Mn  3.32–3.32     1             -7.065          0.354
Mn–Mn  3.37–3.39     3             -7.672          0.858
Mn–Mn  3.48–3.48     1             -3.783          0.159
Mn–Mn  3.87–3.87     2             -1.404          2.748
Mn–Mn  4.02–4.03     5             -1.844          0.032
Mn–Mn  4.50–4.50     1             -4.757          0.159
Mn–Mn  4.89–4.89     2             -3.103          0.193
Mn–Mn  5.22–5.22     2             -3.936          0.080
Mn–Mn  5.25–5.26     2             -2.650          0.080
Mn–Mn  5.28–5.28     1             -3.794          0.161
Mn–Mn  5.31–5.32     2             -3.278          0.080
Mn–Mn  6.03–6.04     2             -0.047          0.081
Mn–Mn  6.62–6.63     2             -12.105         0.863
Mn–Mn  6.64–6.65     4             -0.232          0.067
Mn–Mn  6.88–6.89     2             not determined
Mn–Mn  7.50–7.52     3             -0.051          0.161
Mn–Mn  7.95–7.95     1             0.112           0.156
Mn–Mn  8.05–8.05     5             not determined
Mn–Mn  8.24–8.24     2             -0.081          0.096
Mn–Mn  8.31–8.31     2             -0.031          0.095
Mn–Mn  8.53–8.53     2             -0.504          0.082
Mn–Mn  8.70–8.71     3             -0.231          0.152
Mn–Mn  8.72–8.73     2             not determined
Mn–Mn  8.75–8.75     1             -0.087          0.160

Our DFT code, HSE06, polymorph S12, the lowest order, run in supercell 100/010/002
Crystal: 44 atoms, lattice volume = 1267.508 Å³
Magnetization: 0.0000 μB (231.0000 up, 231.0000 down)
Absolute magnetization: 48.8684 μB (∫|ρ↑−ρ↓|, with the PAW one-centre terms)
E sigma→0 (E₀):  -137383.392573 eV

Our DFT code, HSE06, polymorph S12, a rival (ududu in 100/010/001), run in supercell 100/010/002
Crystal: 44 atoms, lattice volume = 1267.508 Å³
Magnetization: 10.0000 μB (236.0000 up, 226.0000 down)
Absolute magnetization: 48.8691 μB (∫|ρ↑−ρ↓|, with the PAW one-centre terms)
E sigma→0 (E₀):  -137383.392325 eV

That rival above the lowest order, polymorph S12. It is the closest among the orders that fit one supercell with the lowest, kept their moments before the hybrid and differ from it in the fitted pairs' alignments. The hybrid's difference is rounded to a hundredth of a meV
functional  meV a primitive cell
r²SCAN+U    0.079
HSE06       0.120

Classical Monte Carlo on the fitted couplings, without anisotropy, polymorph S12. Those that aren't determined keep the damped fit's own values. The order parameter m is the root of the spins' share in their strongest wavevector, and the other columns are the largest cell's. χ is from the net moment's mean square with nothing subtracted, so in a cell with a net moment it grows with the cell
T (K)  m, 200 spins  m, 1120 spins  m, 3600 spins  C (k_B a spin)  χ (μB/T a spin)  net moment / saturation  wavevector
5.52   0.782         0.717          0.699          0.96            0.0385           0.003                    0 0 0.5
7.32   0.733         0.712          0.702          1.01            0.0342           0.004                    0 0 0.5
9.72   0.695         0.673          0.677          0.96            0.0419           0.004                    0 0 0.5
12     0.685         0.586          0.633          1.06            0.0319           0.004                    0 0 0.5
15.9   0.571         0.449          0.541          1.02            0.0259           0.005                    0 0 0.5
20     0.533         0.359          0.285          1.15            0.026            0.005                    0 0.167 0.5
26.2   0.464         0.304          0.234          0.88            0.021            0.005                    0 0.333 0.5
34.7   0.414         0.290          0.199          0.71            0.0184           0.006                    0 0.167 0.333

Peaks in that Monte Carlo, polymorph S12
spins  peak of m's variance (K)  maximum of smoothed C (K)  its height (k_B a spin)
200    18.24                     7.86                       1.16
1120   12.16                     5.14                       1.17
3600   17.76                     2 (the coldest run)        1.14
peak of m's variance for 8 sets of couplings drawn from the fit's errors, each cooled through half as many temperatures, 200 spins (K): 13.6, 18.82, 17.36, 6.58, 27.67, 22.37, 15.77, 6.83
their standard deviation (K): 7.22
m at the lowest temperature (2 K), from the smallest cell to the largest: 0.785, 0.768, 0.636
the largest cell's strongest wavevector at the 24 temperatures below the peak: 0 0 0.5 at 24
its highest m there: 0.714

The lowest order after its own relaxation in r²SCAN+U+D4, polymorph S12. A supercell has its own k-mesh, so this energy doesn't compare with the primitive cell's
state         atoms  volume (Å³ an atom)  space group  E (eV)         gap (eV)  moments (μB)
lowest order  44     28.659               Pm           -137667.93386  2.212     Mn |m| 4.42 to 4.60



Our DFT code, the lowest of the runs with spin–orbit coupling, polymorph S12. Fully relativistic potentials give this energy a zero of its own.
Magnetization: |M| = 0.0000 μB,  M = (+0.0000, -0.0000, +0.0000) μB
E sigma→0 (E₀):  -137566.238809 eV
--- Hubbard shell moments (per corrected site; Tr N in electrons; μ in μ_B) ---
  shell 0 (Mn): Tr N=5.2650  μ_S=(+0.0084, -4.2486, +1.9760)  μ_L=(+0.0000, -0.0075, +0.0045)  μ=(+0.0084, -4.2561, +1.9804)
  shell 1 (Mn): Tr N=5.2529  μ_S=(-0.0085, +4.2760, -1.9887)  μ_L=(-0.0000, +0.0069, -0.0030)  μ=(-0.0085, +4.2829, -1.9917)
  shell 2 (Mn): Tr N=5.2255  μ_S=(+0.0085, -4.3037, +2.0017)  μ_L=(+0.0000, -0.0061, +0.0031)  μ=(+0.0086, -4.3098, +2.0048)
  shell 3 (Mn): Tr N=5.2571  μ_S=(-0.0085, +4.2714, -1.9866)  μ_L=(-0.0000, +0.0078, -0.0018)  μ=(-0.0085, +4.2792, -1.9884)
  shell 4 (Mn): Tr N=5.2318  μ_S=(+0.0085, -4.3001, +2.0000)  μ_L=(+0.0000, -0.0067, +0.0033)  μ=(+0.0085, -4.3067, +2.0033)
  (the other shells' lines are left out)

